# Inelastic neutron scattering: Li4Fe2SnBr14, polymorph S270

The nominal charges in Li4Fe2SnBr14 are Li +1, Fe +3, Sn +4 and Br -1.

Inelastic neutron scattering of polymorph S270: peaks of a powder's coherent one-phonon spectrum at 20 K, from the learned potential's phonons, averaged over Q from 2 to 10 1/Å
A peak is a bin, 0.53 meV wide, that stands over three combined standard errors above the dip between it and any higher one. The search starts after the first bin that lies wholly above 0.1 THz, and at most the ten highest are listed.
| Energy (meV) | THz | S (fm² per meV and atom) | Standard error of S over ten batches of directions |
| --- | --- | --- | --- |
| 5.0 | 1.21 | 0.4752 | ±0.0092 |
| 6.6 | 1.59 | 0.4475 | ±0.0082 |
| 10.3 | 2.49 | 0.2880 | ±0.0045 |
| 11.3 | 2.74 | 0.2591 | ±0.0034 |
| 13.5 | 3.25 | 0.1727 | ±0.0034 |
| 14.5 | 3.51 | 0.1764 | ±0.0035 |
| 18.2 | 4.40 | 0.0707 | ±0.0018 |
| 23.5 | 5.68 | 0.0650 | ±0.0012 |
| 24.5 | 5.93 | 0.0957 | ±0.0015 |
| 37.7 | 9.12 | 0.0499 | ±0.0011 |

Limits and warnings
The bars cover the sampling alone. Incoherent scattering, absorption, scattering by several phonons and the modes' widths are left out, as is which Q and E an instrument can reach.
In S270 63% of the rms force at 600 K isn't harmonic, so its values at that temperature and above are rough.
For Li in S270 60% of the rms force isn't harmonic at 300 K, so that element's motion is rough from there.
No separate long-range electric term is added to the phonons, so the splitting of longitudinal from transverse optical modes is missing at Γ and rough near it.
The potential has no spins, and magnetic scattering is left out.

Wall time and hardware
The phonons, the pair distributions and the neutron spectra together, in the learned potential, for S270 (21 atoms in the cell): 8 s on one H100 and 20 CPU cores, both shared with up to five other calculations.
